# Excerpts of the magnetic runs: Dy3V3Pb2F32 (part 4 of 4)

These runs are our DFT code's, and start from VASP's structure. Unless another functional is named they are based on r²SCAN, with a Hubbard U where the polymorph has one.

The nominal charges in Dy3V3Pb2F32 are Dy +3, V +5, Pb +4 and F -1.

The lowest order after its own relaxation in r²SCAN+U+D4, polymorph S41
state         atoms  volume (Å³ an atom)  space group  E (eV)       gap (eV)  moments (μB)
lowest order  40     14.947               P1           -90392.8939  1.04      Dy +4.92,-4.91,-4.92



Our DFT code, the run with spin–orbit coupling, polymorph S41. Fully relativistic potentials give this energy a zero of its own.
  R²SCAN+U gives a shell that isn't half full too little orbital moment, in an f shell by several times, so its orbital and total
  moments here are unreliable
Magnetization: |M| = 4.9518 μB,  M = (+4.9518, +0.0011, -0.0031) μB
E sigma→0 (E₀):  -90258.840455 eV
--- Hubbard shell moments (per corrected site; Tr N in electrons; μ in μ_B) ---
  shell 0 (Dy): Tr N=9.0103  μ_S=(+4.8704, +0.0002, -0.0016)  μ_L=(+0.7991, +0.0003, -0.0278)  μ=(+5.6696, +0.0005, -0.0293)
  shell 1 (Dy): Tr N=9.0111  μ_S=(+4.8665, +0.0013, -0.0004)  μ_L=(+0.6520, +0.0194, -0.0074)  μ=(+5.5185, +0.0207, -0.0079)
  shell 2 (Dy): Tr N=9.0078  μ_S=(-4.8720, -0.0005, -0.0009)  μ_L=(-0.7982, -0.0088, -0.0212)  μ=(-5.6702, -0.0094, -0.0221)

Our DFT code, high-frequency dielectric tensor by linear response in HSE06, polymorph S41, and the hybrid's share of exact exchange
  2.304    0.004    0.002
  0.004    2.336   -0.014
  0.001   -0.014    2.311
3 / trace = 3 / 6.951 = 0.432

On the structure relaxed in r2SCAN+EpsX+D4, polymorph S41 (40 atoms, P1, 14.715 Å³ an atom). The gaps are between the points of a coarse k-mesh, and so are upper limits
method and order                E (eV)        gap (eV)  net moment (μB)  moments (μB)
r2SCAN+EpsX+D4, lowest order    -90333.55111  5.905     -5.0             Dy +4.95,-4.94,-4.95
r2SCAN+EpsX+D4, parallel spins  -90333.56056  5.875     15.0             Dy +4.95,+4.94,+4.95
HSE06+D4, lowest order          -90261.05712  2.451     3.0              Dy +4.92,-4.90,+2.95
runs in which some moments turned over or changed size, to under a third, and which so ended in another state than they started in: the third row
runs in which an ion fell to a lower spin than it had in that relaxation, so that their energies don't compare spin orders: the third row

The lowest order's own cell after that relaxation, and its moments over 0.3 μB, polymorph S41
a =   5.3585  -0.0117  -0.0564  (Å; length 5.359)
b =   2.5828   7.6963  -0.0357  (Å; length 8.118)
c =   1.5205   3.4552  14.2419  (Å; length 14.734)
element  fractional position   moment (μB)
Dy       0.9926 0.0368 0.2035  +4.95
Dy       0.3404 0.3967 0.0458  -4.94
Dy       0.3350 0.2507 0.3755  -4.95

Starting structure, polymorph S67, as r²SCAN+rVV10 relaxed it
atoms  volume (Å³ an atom)
40     13.651

Our DFT code, linear response in r²SCAN+U, polymorph S67, in a first state, with U in = Dy 4.0 eV, cell repeated 2×1×1
Crystal: 80 atoms, lattice volume = 1092.075 Å³
Dy (atom 35 and its equivalents): n₀ = 9.0087, χ₀ = -0.0162 eV⁻¹, χ = -0.0159 eV⁻¹, U = 0.974 eV
Dy (atom 36 and its equivalents): n₀ = 9.0037, χ₀ = -0.0146 eV⁻¹, χ = -0.0144 eV⁻¹, U = 1.099 eV
Dy (atom 37 and its equivalents): n₀ = 9.0028, χ₀ = -0.0152 eV⁻¹, χ = -0.0149 eV⁻¹, U = 1.089 eV

Mean energy of the shell's filled levels (eV), polymorph S67, and the U at which r²SCAN+U meets HSE06: U in + (HSE06 − at U in) / (at U in + 1 − at U in)
element  measured from                      HSE06  at U in  at U in + 1  U (eV)
Dy       the mean of the filled F p levels  0.584  -0.139   -0.68        2.66

Our DFT code, linear response in r²SCAN+U, polymorph S67, in the lowest state of the search below, with U in = Dy 2.66 eV, cell repeated 2×1×1
Crystal: 80 atoms, lattice volume = 1092.075 Å³
The response gave no U.

Mean energy of the shell's filled levels (eV), polymorph S67, and the U at which r²SCAN+U meets HSE06: U in + (HSE06 − at U in) / (at U in + 1 − at U in)
element  measured from                      HSE06  at U in  at U in + 1  U (eV)
Dy       the mean of the filled F p levels  0.582  0.578    0.045        2.65

U by element, polymorph S67. The U used comes from the state before the last search, as the mean over that element's sites, and the last column is how far it moves when recalculated in that search's lowest state
element  U used (eV)  from              change (eV)
Dy       2.66         matched to HSE06  -0.01

Occupation-matrix control in r²SCAN+U, polymorph S67, Dy with 9 electrons: 37 of 37 starts converged (its two orbital bases give 37 distinct high-spin fillings), and the lowest 10 are listed.
  
start                                                           above lowest (eV an ion)  gap (eV)  moments (μB)
↑ x3 y3 z3 x(y2-z2) y(z2-x2) z(x2-y2) xyz, ↓ x(y2-z2) z(x2-y2)  0.0000                    0.87      Dy |m| 4.90 to 4.91
↑ x3 y3 z3 x(y2-z2) y(z2-x2) z(x2-y2) xyz, ↓ z3 z(x2-y2)        0.0000                    0.87      Dy |m| 4.90 to 4.91
↑ x3 y3 z3 x(y2-z2) y(z2-x2) z(x2-y2) xyz, ↓ x(y2-z2) y(z2-x2)  0.0001                    0.87      Dy |m| 4.90 to 4.91
↑ x3 y3 z3 x(y2-z2) y(z2-x2) z(x2-y2) xyz, ↓ x3 z3              0.0001                    0.87      Dy |m| 4.90 to 4.91
↑ x3 y3 z3 x(y2-z2) y(z2-x2) z(x2-y2) xyz, ↓ x(y2-z2) xyz       0.0001                    0.87      Dy |m| 4.90 to 4.91
↑ x3 y3 z3 x(y2-z2) y(z2-x2) z(x2-y2) xyz, ↓ y(z2-x2) xyz       0.0001                    0.87      Dy |m| 4.90 to 4.91
↑ z3 xz2 yz2 z(x2-y2) xyz x(x2-3y2) y(3x2-y2), ↓ yz2 xyz        0.0008                    0.85      Dy |m| 4.90 to 4.91
↑ x3 y3 z3 x(y2-z2) y(z2-x2) z(x2-y2) xyz, ↓ z(x2-y2) xyz       0.0008                    0.85      Dy |m| 4.90 to 4.91
↑ x3 y3 z3 x(y2-z2) y(z2-x2) z(x2-y2) xyz, ↓ y3 z3              0.0018                    0.86      Dy |m| 4.90 to 4.91
↑ z3 xz2 yz2 z(x2-y2) xyz x(x2-3y2) y(3x2-y2), ↓ xyz x(x2-3y2)  0.0024                    0.84      Dy |m| 4.90 to 4.91

The routes to the ground state at that U, polymorph S67. Each is named for its start, which the run is free to leave. The fillings tried have the nominal charge's count of electrons, or one within an electron of it. Where none of them beat the state that the search began with, an element's lowest filling is that state's
route                          E (eV)         gap (eV)  moments (μB)
lowest of all                  -90390.91805   0.874     Dy +4.90,-4.91,+4.91
each element's lowest filling  -90390.91761   0.868     Dy +4.90,+4.91,+4.91
Our code's search              -90390.91304   0.868     Dy +4.90,-4.91,+4.91
U-ramping                      not converged            none

Unlike fillings after relaxation of the cell and atoms in r²SCAN+U+D4, polymorph S67. The spin orders are calculated on filling 1
state      atoms  volume (Å³ an atom)  space group  E (eV)        gap (eV)  moments (μB)
filling 1  40     14.082               P1           -90392.80959  1.062     Dy +4.91,+4.92,+4.92
filling 2  40     14.083               P1           -90392.79655  1.052     Dy +4.91,+4.92,+4.92
filling 3  40     14.08                P1           -90390.45999  1.177     Dy +4.91,+4.92,+0.99

The same in HSE06+D4, polymorph S67
state      E (eV)        gap (eV)  moments (μB)
filling 1  -90263.24641  2.182     Dy +4.91,+4.91,+4.92
filling 3  -90263.22776  2.164     Dy +4.91,+4.91,+4.92

The primitive cell to which the supercells and wavevectors below refer, and its spins, polymorph S67
a =   5.5613  -0.0164  -0.0481  (Å; length 5.562)
b =   2.5048   7.7289  -0.1220  (Å; length 8.126)
c =   1.1369   0.9641  13.0702  (Å; length 13.155)
element  fractional position   moment (μB)
Dy       0.4485 0.0858 0.8227  +4.91
Dy       0.1106 0.8184 0.6444  +4.92
Dy       0.3714 0.5788 0.9369  +4.92

Collinear spin orders in r²SCAN+U, polymorph S67, with the occupation matrices held (which in tests changed such energies by up to about a third): the lowest 14 of 26, each against parallel spins in its own supercell (rows of the matrix on the primitive cell)
supercell    spins   above parallel (meV a primitive cell)  gap (eV)
100/011/002  uudddu  -0.430                                 1.06
100/020/001  uudddu  -0.429                                 1.06
101/010/002  uudddu  -0.361                                 1.07
200/010/001  uudddu  -0.360                                 1.07
100/010/001  udd     -0.332                                 1.06
100/010/002  uddduu  -0.330                                 1.06
100/010/001  udu     -0.322                                 1.06
100/010/002  ududud  -0.320                                 1.06
101/011/002  uudddu  -0.282                                 1.07
101/011/002  ududud  -0.253                                 1.07
101/011/002  uddduu  -0.238                                 1.07
100/020/001  uuuddd  -0.222                                 1.06
100/011/002  uuuddd  -0.221                                 1.06
100/010/001  uud     -0.211                                 1.06

The order that is called the lowest from here on, polymorph S67
uudddu in 100/011/002







The lowest order after its own relaxation in r²SCAN+U+D4, polymorph S67. A supercell has its own k-mesh, so this energy doesn't compare with the primitive cell's
state         atoms  volume (Å³ an atom)  space group  E (eV)         gap (eV)  moments (μB)
lowest order  80     14.082               P1           -180785.61937  1.069     Dy +4.91,+4.92,-4.92,-4.91,-4.92,+4.92



Our DFT code, the run with spin–orbit coupling, polymorph S67. Fully relativistic potentials give this energy a zero of its own.
  R²SCAN+U gives a shell that isn't half full too little orbital moment, in an f shell by several times, so its orbital and total
  moments here are unreliable
Magnetization: |M| = 0.0000 μB,  M = (+0.0000, -0.0000, -0.0000) μB
E sigma→0 (E₀):  -180517.373377 eV
--- Hubbard shell moments (per corrected site; Tr N in electrons; μ in μ_B) ---
  shell 0 (Dy): Tr N=9.0126  μ_S=(+4.8687, +0.0008, +0.0012)  μ_L=(+0.7849, +0.0150, +0.0196)  μ=(+5.6536, +0.0158, +0.0209)
  shell 1 (Dy): Tr N=9.0064  μ_S=(+4.8725, -0.0000, -0.0031)  μ_L=(+0.7663, -0.0038, -0.0514)  μ=(+5.6388, -0.0038, -0.0545)
  shell 2 (Dy): Tr N=9.0102  μ_S=(-4.8707, -0.0007, -0.0001)  μ_L=(-0.7914, -0.0090, +0.0063)  μ=(-5.6621, -0.0097, +0.0062)
  shell 3 (Dy): Tr N=9.0126  μ_S=(-4.8687, -0.0008, -0.0012)  μ_L=(-0.7849, -0.0150, -0.0196)  μ=(-5.6536, -0.0158, -0.0209)
  shell 4 (Dy): Tr N=9.0064  μ_S=(-4.8725, +0.0000, +0.0031)  μ_L=(-0.7663, +0.0038, +0.0514)  μ=(-5.6388, +0.0038, +0.0545)
  (the other shells' lines are left out)

Our DFT code, high-frequency dielectric tensor by linear response in HSE06, polymorph S67, and the hybrid's share of exact exchange
  2.396   -0.000   -0.011
 -0.000    2.440    0.020
 -0.011    0.020    2.425
3 / trace = 3 / 7.261 = 0.413
Our DFT code warned that the k-mesh looks too coarse for this response.

The calculations on polymorph S67 stopped here
The hybrid's relaxation didn't end.

Starting structure, polymorph S68, as r²SCAN+rVV10 relaxed it
atoms  volume (Å³ an atom)
40     13.600

Our DFT code, linear response in r²SCAN+U, polymorph S68, in a first state, with U in = Dy 4.0 eV, cell repeated 2×1×1
Crystal: 80 atoms, lattice volume = 1087.977 Å³
The response gave no U.

Mean energy of the shell's filled levels (eV), polymorph S68, and the U at which r²SCAN+U meets HSE06: U in + (HSE06 − at U in) / (at U in + 1 − at U in)
element  measured from                      HSE06  at U in  at U in + 1  U (eV)
Dy       the mean of the filled F p levels  0.594  -0.126   -0.667       2.67

Our DFT code, linear response in r²SCAN+U, polymorph S68, in the lowest state of the search below, with U in = Dy 2.67 eV, cell repeated 2×1×1
Crystal: 80 atoms, lattice volume = 1087.977 Å³
The response gave no U.

Mean energy of the shell's filled levels (eV), polymorph S68, and the U at which r²SCAN+U meets HSE06: U in + (HSE06 − at U in) / (at U in + 1 − at U in)
element  measured from                      HSE06  at U in  at U in + 1  U (eV)
Dy       the mean of the filled F p levels  0.591  0.587    0.051        2.66

U by element, polymorph S68. The U used comes from the state before the last search, as the mean over that element's sites, and the last column is how far it moves when recalculated in that search's lowest state
element  U used (eV)  from              change (eV)
Dy       2.67         matched to HSE06  -0.01

Occupation-matrix control in r²SCAN+U, polymorph S68, Dy with 9 electrons: 37 of 37 starts converged (its two orbital bases give 37 distinct high-spin fillings), and the lowest 10 are listed.
  
start                                                           above lowest (eV an ion)  gap (eV)  moments (μB)
↑ x3 y3 z3 x(y2-z2) y(z2-x2) z(x2-y2) xyz, ↓ x(y2-z2) z(x2-y2)  0.0000                    0.97      Dy |m| 4.91 to 4.91
↑ z3 xz2 yz2 z(x2-y2) xyz x(x2-3y2) y(3x2-y2), ↓ xz2 z(x2-y2)   0.0000                    0.97      Dy |m| 4.91 to 4.91
↑ z3 xz2 yz2 z(x2-y2) xyz x(x2-3y2) y(3x2-y2), ↓ xz2 y(3x2-y2)  0.0000                    0.97      Dy |m| 4.91 to 4.91
↑ x3 y3 z3 x(y2-z2) y(z2-x2) z(x2-y2) xyz, ↓ x3 x(y2-z2)        0.0000                    0.97      Dy |m| 4.91 to 4.91
↑ z3 xz2 yz2 z(x2-y2) xyz x(x2-3y2) y(3x2-y2), ↓ yz2 x(x2-3y2)  0.0000                    0.97      Dy |m| 4.91 to 4.91
↑ x3 y3 z3 x(y2-z2) y(z2-x2) z(x2-y2) xyz, ↓ y(z2-x2) xyz       0.0000                    0.97      Dy |m| 4.91 to 4.91
↑ x3 y3 z3 x(y2-z2) y(z2-x2) z(x2-y2) xyz, ↓ y3 xyz             0.0000                    0.97      Dy |m| 4.91 to 4.91
↑ x3 y3 z3 x(y2-z2) y(z2-x2) z(x2-y2) xyz, ↓ y3 z3              0.0000                    0.97      Dy |m| 4.91 to 4.91
↑ x3 y3 z3 x(y2-z2) y(z2-x2) z(x2-y2) xyz, ↓ x3 y3              0.0000                    0.97      Dy |m| 4.91 to 4.91
↑ z3 xz2 yz2 z(x2-y2) xyz x(x2-3y2) y(3x2-y2), ↓ xz2 yz2        0.0015                    0.97      Dy |m| 4.91 to 4.91

The routes to the ground state at that U, polymorph S68. Each is named for its start, which the run is free to leave. The fillings tried have the nominal charge's count of electrons, or one within an electron of it. Where none of them beat the state that the search began with, an element's lowest filling is that state's
route                          E (eV)         gap (eV)  moments (μB)
lowest of all                  -90390.95448   0.98      Dy -4.91,+4.91,+4.91
each element's lowest filling  -90390.9539    0.972     Dy +4.91,+4.91,+4.91
Our code's search              -90390.95448   0.98      Dy -4.91,+4.91,+4.91
U-ramping                      not converged            none

Unlike fillings after relaxation of the cell and atoms in r²SCAN+U+D4, polymorph S68. The spin orders are calculated on filling 1
state      atoms  volume (Å³ an atom)  space group  E (eV)        gap (eV)  moments (μB)
filling 1  40     14.037               P1           -90392.85202  1.177     Dy +4.91,+4.92,+4.92
filling 2  40     14.023               P1           -90392.81811  1.156     Dy +4.91,+4.92,+4.92
filling 3  40     14.026               P1           -90390.49891  1.175     Dy +0.98,+4.92,+4.92

The same in HSE06+D4, polymorph S68
state      E (eV)        gap (eV)  moments (μB)
filling 1  -90263.25731  2.286     Dy +4.91,+4.92,+4.92
filling 2  -90263.24428  2.288     Dy +4.91,+4.92,+4.92
filling 3  -90263.242    2.301     Dy +4.91,+4.91,+4.92

The primitive cell to which the supercells and wavevectors below refer, and its spins, polymorph S68
a =   5.5680  -0.0333  -0.0301  (Å; length 5.568)
b =   2.5126   7.7717  -0.1117  (Å; length 8.169)
c =   0.7298   0.9119  12.9349  (Å; length 12.988)
element  fractional position   moment (μB)
Dy       0.4178 0.1105 0.8222  +4.91
Dy       0.0761 0.8404 0.6486  +4.92
Dy       0.3639 0.6007 0.9409  +4.92

Collinear spin orders in r²SCAN+U, polymorph S68, with the occupation matrices held (which in tests changed such energies by up to about a third): the lowest 14 of 32, each against parallel spins in its own supercell (rows of the matrix on the primitive cell)
supercell    spins   above parallel (meV a primitive cell)  gap (eV)
100/011/002  uudddu  -0.394                                 1.18
100/020/001  uudddu  -0.392                                 1.18
110/020/001  uudddu  -0.330                                 1.19
101/011/002  uudddu  -0.330                                 1.19
200/010/001  uudddu  -0.307                                 1.19
101/010/002  uudddu  -0.306                                 1.19
100/010/001  udd     -0.297                                 1.18
100/010/002  uddduu  -0.297                                 1.18
100/010/002  uududd  -0.274                                 1.17
101/010/002  uddduu  -0.267                                 1.19
200/010/001  uddduu  -0.267                                 1.19
100/010/001  udu     -0.264                                 1.18
100/010/002  ududud  -0.263                                 1.18
100/010/002  uuddud  -0.257                                 1.18

The order that is called the lowest from here on, polymorph S68
uudddu in 100/011/002







The lowest order after its own relaxation in r²SCAN+U+D4, polymorph S68. A supercell has its own k-mesh, so this energy doesn't compare with the primitive cell's
state         atoms  volume (Å³ an atom)  space group  E (eV)         gap (eV)  moments (μB)
lowest order  80     14.037               P1           -180785.70498  1.187     Dy +4.91,+4.92,-4.92,-4.91,-4.92,+4.92



Our DFT code, the run with spin–orbit coupling, polymorph S68. Fully relativistic potentials give this energy a zero of its own.
  R²SCAN+U gives a shell that isn't half full too little orbital moment, in an f shell by several times, so its orbital and total
  moments here are unreliable
Magnetization: |M| = 0.0000 μB,  M = (+0.0000, -0.0000, +0.0000) μB
E sigma→0 (E₀):  -180517.355498 eV
--- Hubbard shell moments (per corrected site; Tr N in electrons; μ in μ_B) ---
  shell 0 (Dy): Tr N=9.0084  μ_S=(+4.8720, -0.0044, +0.0017)  μ_L=(+0.7493, -0.0779, +0.0272)  μ=(+5.6213, -0.0823, +0.0289)
  shell 1 (Dy): Tr N=9.0082  μ_S=(+4.8717, -0.0013, +0.0003)  μ_L=(+0.7902, -0.0296, +0.0012)  μ=(+5.6619, -0.0308, +0.0015)
  shell 2 (Dy): Tr N=9.0105  μ_S=(-4.8705, -0.0009, -0.0001)  μ_L=(-0.7904, -0.0128, +0.0065)  μ=(-5.6609, -0.0136, +0.0064)
  shell 3 (Dy): Tr N=9.0084  μ_S=(-4.8720, +0.0044, -0.0017)  μ_L=(-0.7493, +0.0779, -0.0272)  μ=(-5.6213, +0.0823, -0.0289)
  shell 4 (Dy): Tr N=9.0082  μ_S=(-4.8717, +0.0013, -0.0003)  μ_L=(-0.7902, +0.0296, -0.0012)  μ=(-5.6619, +0.0308, -0.0015)
  (the other shells' lines are left out)

Our DFT code, high-frequency dielectric response in HSE06, polymorph S68
The run left the spins that it started with, so it sets no share of exact exchange, and the final method is HSE06+D4.

On the structure relaxed in HSE06+D4, polymorph S68 (80 atoms, P1, 14.608 Å³ an atom). The gaps are between the points of a coarse k-mesh, and so are upper limits
method and order          E (eV)         gap (eV)  net moment (μB)  moments (μB)
HSE06+D4, lowest order    -180526.84736  2.623     0.0              Dy +4.91,+4.92,-4.92,-4.91,-4.92,+4.92
HSE06+D4, parallel spins  -180526.8729   2.636     30.0             Dy +4.91,+4.92,+4.92,+4.91,+4.92,+4.92
the first row lies over a tenth of an eV below that relaxation's last step on the same k-mesh, so the structure was relaxed in an excited state, with one Dy at a lower spin, which the relaxation's moments below still show

The lowest order's own cell after that relaxation, and its moments over 0.3 μB, polymorph S68
a =  -5.6248   0.0057  -0.0264  (Å; length 5.625)
b =   1.7007   6.8184 -13.3706  (Å; length 15.105)
c =   0.4725 -15.5962   0.1322  (Å; length 15.604)
element  fractional position   moment (μB)
Dy       0.6262 0.1771 0.0367  +2.95
Dy       0.6762 0.3481 0.7545  +4.92
Dy       0.3725 0.0659 0.7323  -4.92
Dy       0.1268 0.1770 0.5365  -4.91
Dy       0.1755 0.3481 0.2543  -4.92
Dy       0.8712 0.0658 0.2321  +4.92

Starting structure, polymorph S8, as r²SCAN+rVV10 relaxed it
atoms  volume (Å³ an atom)
40     14.262

Our DFT code, linear response in r²SCAN+U, polymorph S8, in a first state, with U in = Dy 4.0 eV, cell repeated 2×1×1
Crystal: 80 atoms, lattice volume = 1140.948 Å³
The response gave no U.

Our DFT code, linear response in r²SCAN+U, polymorph S8, in the lowest state of the search below, with U in = Dy 4.0 eV, cell repeated 2×1×1
Crystal: 80 atoms, lattice volume = 1140.948 Å³
Dy (atom 35 and its equivalents): n₀ = 9.0084, χ₀ = -0.0144 eV⁻¹, χ = -0.0142 eV⁻¹, U = 1.068 eV
Dy (atom 36 and its equivalents): n₀ = 9.0045, χ₀ = -0.0147 eV⁻¹, χ = -0.0145 eV⁻¹, U = 1.031 eV
Dy (atom 37 and its equivalents): n₀ = 9.0080, χ₀ = -0.0164 eV⁻¹, χ = -0.0161 eV⁻¹, U = 1.046 eV

U by element, polymorph S8. The U used comes from the state before the last search, as the mean over that element's sites, and the last column is how far it moves when recalculated in that search's lowest state
element  U used (eV)  from                           change (eV)
Dy       4.0          not calculated: a trial value  no usable value

Occupation-matrix control in r²SCAN+U, polymorph S8, Dy with 9 electrons: 37 of 37 starts converged (its two orbital bases give 37 distinct high-spin fillings), and the lowest 10 are listed.
  
start                                                           above lowest (eV an ion)  gap (eV)  moments (μB)
↑ x3 y3 z3 x(y2-z2) y(z2-x2) z(x2-y2) xyz, ↓ x3 y(z2-x2)        0.0000                    1.34      Dy |m| 4.90 to 4.92
↑ z3 xz2 yz2 z(x2-y2) xyz x(x2-3y2) y(3x2-y2), ↓ yz2 x(x2-3y2)  0.0000                    1.34      Dy |m| 4.90 to 4.92
↑ z3 xz2 yz2 z(x2-y2) xyz x(x2-3y2) y(3x2-y2), ↓ xz2 y(3x2-y2)  0.0000                    1.34      Dy |m| 4.90 to 4.92
↑ z3 xz2 yz2 z(x2-y2) xyz x(x2-3y2) y(3x2-y2), ↓ z3 xz2         0.0000                    1.34      Dy |m| 4.90 to 4.92
↑ z3 xz2 yz2 z(x2-y2) xyz x(x2-3y2) y(3x2-y2), ↓ yz2 xyz        0.0000                    1.34      Dy |m| 4.90 to 4.92
↑ z3 xz2 yz2 z(x2-y2) xyz x(x2-3y2) y(3x2-y2), ↓ xz2 xyz        0.0037                    1.35      Dy |m| 4.90 to 4.92
↑ x3 y3 z3 x(y2-z2) y(z2-x2) z(x2-y2) xyz, ↓ y(z2-x2) xyz       0.0045                    1.34      Dy |m| 4.90 to 4.92
↑ x3 y3 z3 x(y2-z2) y(z2-x2) z(x2-y2) xyz, ↓ z(x2-y2) xyz       0.0045                    1.34      Dy |m| 4.90 to 4.92
↑ z3 xz2 yz2 z(x2-y2) xyz x(x2-3y2) y(3x2-y2), ↓ xz2 yz2        0.0083                    1.34      Dy |m| 4.90 to 4.92
↑ x3 y3 z3 x(y2-z2) y(z2-x2) z(x2-y2) xyz, ↓ x3 z(x2-y2)        0.0083                    1.34      Dy |m| 4.90 to 4.92

The routes to the ground state at that U, polymorph S8. Each is named for its start, which the run is free to leave. The fillings tried have the nominal charge's count of electrons, or one within an electron of it. Where none of them beat the state that the search began with, an element's lowest filling is that state's
route                          E (eV)         gap (eV)  moments (μB)
lowest of all                  -90390.98822   1.344     Dy +4.92,+4.91,-4.90
each element's lowest filling  -90390.98799   1.342     Dy +4.92,+4.91,+4.90
Our code's search              -90390.98822   1.344     Dy +4.92,+4.91,-4.90
U-ramping                      not converged            none

Unlike fillings after relaxation of the cell and atoms in r²SCAN+U+D4, polymorph S8. The spin orders are calculated on filling 1
state      atoms  volume (Å³ an atom)  space group  E (eV)        gap (eV)  moments (μB)
filling 1  40     14.711               P1           -90392.8104   1.543     Dy +4.92,+4.92,+4.90
filling 2  40     14.712               P1           -90392.79984  1.549     Dy +4.92,+4.92,+4.90

The primitive cell to which the supercells and wavevectors below refer, and its spins, polymorph S8
a =   5.4049   0.0009  -0.0145  (Å; length 5.405)
b =  -2.6463   7.7330   0.0008  (Å; length 8.173)
c =  -0.5558  -3.2048  14.0818  (Å; length 14.453)
element  fractional position   moment (μB)
Dy       0.2369 0.2309 0.1947  +4.92
Dy       0.8120 0.4254 0.0258  +4.92
Dy       0.9426 0.6051 0.3568  +4.91

Collinear spin orders in r²SCAN+U, polymorph S8, with the occupation matrices held (which in tests changed such energies by up to about a third): the lowest 14 of 32, each against parallel spins in its own supercell (rows of the matrix on the primitive cell)
supercell    spins   above parallel (meV a primitive cell)  gap (eV)
100/020/001  uddduu  -0.339                                 1.55
100/011/002  uddduu  -0.337                                 1.55
100/010/002  uddduu  -0.337                                 1.54
100/010/001  udd     -0.335                                 1.54
200/010/001  uddduu  -0.287                                 1.57
101/010/002  uddduu  -0.286                                 1.57
101/011/002  uddduu  -0.281                                 1.57
100/010/002  uududd  -0.280                                 1.54
110/020/001  uddduu  -0.279                                 1.57
100/010/002  uudddu  -0.221                                 1.54
100/011/002  uudddu  -0.220                                 1.54
100/010/001  uud     -0.219                                 1.54
100/020/001  uudddu  -0.218                                 1.54
200/010/001  ududud  -0.175                                 1.57

The order that is called the lowest from here on, polymorph S8
udd in 100/010/001
It lies 0.004 meV a primitive cell above uddduu in 100/020/001, and is taken because a near-tie goes to the earlier supercell in a fixed list, and to parallel spins.


Our DFT code, HSE06, polymorph S8, the lowest order, run in supercell 100/010/002
Crystal: 80 atoms, lattice volume = 1176.853 Å³
Magnetization: -10.0000 μB (346.0000 up, 356.0000 down)
Absolute magnetization: 30.1202 μB (∫|ρ↑−ρ↓|, with the PAW one-centre terms)
E sigma→0 (E₀):  -180519.591026 eV

Our DFT code, HSE06, polymorph S8, a rival (uddduu in 100/010/002), run in supercell 100/010/002
Crystal: 80 atoms, lattice volume = 1176.853 Å³
Magnetization: 0.0000 μB (351.0000 up, 351.0000 down)
Absolute magnetization: 30.1202 μB (∫|ρ↑−ρ↓|, with the PAW one-centre terms)
E sigma→0 (E₀):  -180519.591025 eV

That rival above the lowest order, polymorph S8. It is the closest among the orders that fit one supercell with the lowest, kept their moments before the hybrid and differ from it in the fitted pairs' alignments. The hybrid's difference is rounded to a hundredth of a meV
functional  meV a primitive cell
r²SCAN+U    -0.002
HSE06       0.000
other orders that lie below that rival in r²SCAN+U and weren't run in HSE06: 2, the nearest within 0.002 meV of the lowest

Classical Monte Carlo on the fitted couplings, without anisotropy, polymorph S8. Those that aren't determined keep the damped fit's own values. The order parameter m is the root of the spins' share in their strongest wavevector, and the other columns are the largest cell's. χ is from the net moment's mean square with nothing subtracted, so in a cell with a net moment it grows with the cell
T (K)   m, 576 spins  m, 1152 spins  m, 3888 spins  C (k_B a spin)  χ (μB/T a spin)  net moment / saturation  wavevector
0.0129  0.394         0.371          0.244          0.82            1.33e+03         0.028                    0 0.417 0.667
0.017   0.420         0.355          0.245          1.02            1.05e+03         0.027                    0 0.417 0.167
0.0226  0.407         0.345          0.243          1.05            1.36e+03         0.036                    0 0.25 0
0.03    0.381         0.349          0.248          0.98            784              0.032                    0 0.167 0.5
0.0398  0.375         0.336          0.228          0.89            579              0.031                    0 0.417 0.333
0.0529  0.373         0.329          0.205          0.91            728              0.041                    0 0.167 0.833
0.0702  0.361         0.307          0.204          1.00            249              0.027                    0 0.083 0.833

Peaks in that Monte Carlo, polymorph S8
spins  peak of m's variance (K)  maximum of smoothed C (K)  its height (k_B a spin)
576    0.06                      0.0702                     1.16
1152   0.04                      0.028                      1.12
3888   0.03                      0.0931                     1.15
peak of m's variance for 8 sets of couplings drawn from the fit's errors, each cooled through half as many temperatures, 576 spins (K): 0.07, 0.08, 0.08, 0.02, 0.04, 0.04, 0.1, 0.04
their standard deviation (K): 0.03
m at the lowest temperature (0.0129 K), from the smallest cell to the largest: 0.394, 0.371, 0.244
the largest cell's strongest wavevector at the 12 temperatures below the peak: 0 0.417 0.667 at 3; 0 0.417 0.833 at 1; 0 0.167 0.167 at 1; 0 0.417 0.167 at 1; others at 6
its highest m there: 0.306, too low to establish an order with one wavevector

The lowest order after its own relaxation in r²SCAN+U+D4, polymorph S8
state         atoms  volume (Å³ an atom)  space group  E (eV)        gap (eV)  moments (μB)
lowest order  40     14.711               P1           -90392.81075  1.546     Dy +4.92,-4.92,-4.90



Our DFT code, the run with spin–orbit coupling, polymorph S8. Fully relativistic potentials give this energy a zero of its own.
  R²SCAN+U gives a shell that isn't half full too little orbital moment, in an f shell by several times, so its orbital and total
  moments here are unreliable
Magnetization: |M| = 4.9524 μB,  M = (-4.9524, +0.0030, -0.0036) μB
E sigma→0 (E₀):  -90258.723451 eV
--- Hubbard shell moments (per corrected site; Tr N in electrons; μ in μ_B) ---
  shell 0 (Dy): Tr N=9.0032  μ_S=(+4.8800, -0.0001, -0.0024)  μ_L=(+0.8029, -0.0024, -0.0412)  μ=(+5.6829, -0.0025, -0.0436)
  shell 1 (Dy): Tr N=9.0037  μ_S=(-4.8781, +0.0014, -0.0017)  μ_L=(-0.7872, +0.0233, -0.0322)  μ=(-5.6653, +0.0246, -0.0339)
  shell 2 (Dy): Tr N=9.0073  μ_S=(-4.8734, +0.0017, +0.0007)  μ_L=(-0.6540, +0.0259, +0.0126)  μ=(-5.5274, +0.0276, +0.0134)

Our DFT code, high-frequency dielectric tensor by linear response in HSE06, polymorph S8, and the hybrid's share of exact exchange
  2.335    0.006    0.004
  0.006    2.363   -0.011
  0.004   -0.011    2.339
3 / trace = 3 / 7.037 = 0.426

On the structure relaxed in r2SCAN+EpsX+D4, polymorph S8 (40 atoms, P1, 14.447 Å³ an atom). The gaps are between the points of a coarse k-mesh, and so are upper limits
method and order                E (eV)        gap (eV)  net moment (μB)  moments (μB)
r2SCAN+EpsX+D4, lowest order    -90334.40466  5.605     -5.0             Dy +4.95,-4.94,-4.93
r2SCAN+EpsX+D4, parallel spins  -90334.40447  5.603     15.0             Dy +4.95,+4.94,+4.93
HSE06+D4, lowest order          -90263.28923  2.267     -5.0             Dy +4.92,-4.91,-4.90

The lowest order's own cell after that relaxation, and its moments over 0.3 μB, polymorph S8
a =   5.3770   0.0064  -0.0063  (Å; length 5.377)
b =  -2.6248   7.6916  -0.0197  (Å; length 8.127)
c =  -0.5351  -3.2194  13.9774  (Å; length 14.353)
element  fractional position   moment (μB)
Dy       0.2371 0.2284 0.1946  +4.95
Dy       0.8144 0.4275 0.0251  -4.94
Dy       0.9416 0.6034 0.3576  -4.93
